# Searches of neighbouring compositions: Li4MgN2O8

DFT here is VASP in r²SCAN+rVV10. “The potential” is a learned interatomic potential.

LiMgN3O9, as DFT relaxed it:
P1; a 5.733, b 7.403, c 8.057, α 111.3, β 103.6, γ 105.4
Li 0.348 0.026 0.835
Li 0.680 0.357 0.505
Mg 0.012 0.190 0.166
Mg 0.676 0.855 0.499
N 0.855 0.274 0.835
N 0.512 0.443 0.166
N 0.177 0.106 0.501
N 0.839 0.775 0.830
N 0.178 0.603 0.500
N 0.513 0.946 0.167
O 0.263 0.197 0.408
O 0.930 0.871 0.740
O 0.364 0.785 0.588
O 0.702 0.128 0.258
O 0.074 0.531 0.590
O 0.444 0.854 0.261
O 0.979 0.939 0.410
O 0.686 0.592 0.742
O 0.024 0.447 0.920
O 0.911 0.874 0.007
O 0.600 0.522 0.076
O 0.402 0.868 0.994
O 0.759 0.176 0.651
O 0.761 0.176 0.923
O 0.598 0.536 0.350
O 0.329 0.259 0.083
O 0.292 0.182 0.675
O 0.109 0.507 0.321
Li has 6 O at 2.05–2.19 Å; Mg has 6 O at 2.05–2.10 Å; N has 3 O at 1.20–1.29 Å.

The relaxation of LiMgN3O9 on the coarser k-mesh, printed by the script:
step   energy/eV  volume/Å³  force/(eV/Å)  pressure/GPa  cycles
   1  -202.20084    287.169        0.2518         0.352       9
   2  -202.19449    281.452        0.2255         0.924       9
   3  -202.20731    284.194        0.0652        -0.024       9
   4  -202.20391    284.402        0.1562        -0.536      10
   5  -202.21164    285.355         0.036        -0.153       9

VASP's OSZICAR for LiMgN3O9, on the final 5×4×4 k-mesh:
       N       E                     dE             d eps       ncg     rms          rms(c)
DAV:   1    -0.202209890290E+03   -0.20221E+03   -0.35404E+00 11544   0.206E+01    0.191E+00
DAV:   2    -0.202207148578E+03    0.27417E-02   -0.22545E-01 13776   0.391E+00    0.109E+00
DAV:   3    -0.202210189293E+03   -0.30407E-02   -0.21602E-02 14320   0.969E-01    0.576E-01
DAV:   4    -0.202211317222E+03   -0.11279E-02   -0.26653E-03 13920   0.433E-01    0.191E-01
DAV:   5    -0.202211752848E+03   -0.43563E-03   -0.42511E-04 13976   0.145E-01    0.619E-02
DAV:   6    -0.202211873420E+03   -0.12057E-03   -0.95005E-05 14096   0.652E-02    0.222E-02
DAV:   7    -0.202211912224E+03   -0.38804E-04   -0.10115E-05  7632   0.396E-02    0.574E-03
DAV:   8    -0.202211917358E+03   -0.51339E-05   -0.43308E-06  7056   0.177E-02
   1 F= -.20221192E+03 E0= -.20221192E+03  d E =-.426607E-38

Li3NO4, as DFT relaxed it:
Pmn21; a 5.949, b 4.986, c 4.631, α 90.0, β 90.0, γ 90.0
Li 2a 0.000 0.146 0.996
Li 4b 0.756 0.317 0.500
N 2a 0.500 0.185 0.010
O 2a 0.000 0.805 0.806
O 4b 0.810 0.688 0.408
O 2a 0.500 0.921 0.919
Li has 4 O at 1.87–2.06 Å; N has 4 O at 1.37–1.38 Å.

The relaxation of Li3NO4 on the coarser k-mesh, printed by the script:
step   energy/eV  volume/Å³  force/(eV/Å)  pressure/GPa  cycles
   1  -110.49526    136.436        0.2649         1.489       6
   2  -110.50515    137.358        0.0161         0.022      10

VASP's OSZICAR for Li3NO4, on the final 5×5×4 k-mesh:
       N       E                     dE             d eps       ncg     rms          rms(c)
DAV:   1    -0.110512103087E+03   -0.11051E+03   -0.23170E+00  4236   0.194E+01    0.241E+00
DAV:   2    -0.110503150321E+03    0.89528E-02   -0.86301E-02  4976   0.283E+00    0.145E+00
DAV:   3    -0.110504487511E+03   -0.13372E-02   -0.66710E-03  4228   0.575E-01    0.666E-01
DAV:   4    -0.110505204147E+03   -0.71664E-03   -0.90926E-04  4584   0.292E-01    0.337E-02
DAV:   5    -0.110505189973E+03    0.14174E-04   -0.48673E-05  4804   0.985E-02    0.172E-02
DAV:   6    -0.110505186648E+03    0.33258E-05   -0.74815E-06  3288   0.276E-02
   1 F= -.11050519E+03 E0= -.11050519E+03  d E =-.209682E-15

Li4N2O7, as DFT relaxed it:
P-1; a 4.839, b 7.188, c 7.717, α 86.7, β 85.4, γ 72.2
Li 2i 0.839 0.857 0.094
Li 2i 0.986 0.378 0.277
Li 2i 0.344 0.566 0.367
Li 2i 0.288 0.925 0.476
N 2i 0.807 0.754 0.396
N 2i 0.554 0.270 0.093
O 2i 0.297 0.267 0.095
O 2i 0.614 0.397 0.175
O 2i 0.750 0.147 0.009
O 2i 0.380 0.338 0.523
O 2i 0.014 0.213 0.484
O 2i 0.021 0.356 0.735
O 2i 0.647 0.931 0.326
Li has 4 or 5 O at 1.90–2.25 Å; N has 3 or 4 O at 1.25–1.39 Å.

The relaxation of Li4N2O7 on the coarser k-mesh, printed by the script:
step   energy/eV  volume/Å³  force/(eV/Å)  pressure/GPa  cycles
   1  -181.54262    254.767        0.3142         0.933      10
   2  -181.52662    249.698         0.313         1.778      10
   3  -181.55774    255.135         0.035        -0.337      14
   4  -181.55439    253.738        0.0633        -0.156      11
   5  -181.55883    254.545        0.0162        -0.194      11

VASP's OSZICAR for Li4N2O7, on the final 5×4×3 k-mesh:
       N       E                     dE             d eps       ncg     rms          rms(c)
DAV:   1    -0.181569296962E+03   -0.18157E+03   -0.33265E+00  8232   0.186E+01    0.295E+00
DAV:   2    -0.181554861486E+03    0.14435E-01   -0.22649E-01  9152   0.402E+00    0.172E+00
DAV:   3    -0.181558200443E+03   -0.33390E-02   -0.24050E-02  8808   0.911E-01    0.643E-01
DAV:   4    -0.181559433484E+03   -0.12330E-02   -0.30225E-03  9488   0.576E-01    0.945E-02
DAV:   5    -0.181559469377E+03   -0.35893E-04   -0.52915E-04  9144   0.192E-01    0.518E-02
DAV:   6    -0.181559359097E+03    0.11028E-03   -0.99949E-05  9416   0.680E-02    0.200E-02
DAV:   7    -0.181559370915E+03   -0.11818E-04   -0.35514E-05  7608   0.467E-02    0.709E-03
DAV:   8    -0.181559370791E+03    0.12425E-06   -0.12241E-05  5432   0.264E-02
   1 F= -.18155937E+03 E0= -.18155937E+03  d E =-.537493E-17

LiNO2, as DFT relaxed it:
P1; a 7.894, b 8.194, c 9.038, α 89.1, β 78.2, γ 84.3
Li 0.998 0.039 0.884
Li 0.720 0.747 0.746
Li 0.175 0.052 0.607
Li 0.029 0.387 0.636
Li 0.353 0.662 0.561
Li 0.838 0.077 0.179
Li 0.823 0.143 0.622
Li 0.668 0.721 0.308
Li 0.194 0.064 0.085
Li 0.020 0.376 0.138
Li 0.340 0.674 0.082
Li 0.921 0.301 0.901
N 0.547 0.172 0.836
N 0.435 0.155 0.927
N 0.197 0.507 0.861
N 0.692 0.482 0.568
N 0.776 0.906 0.453
N 0.335 0.844 0.827
N 0.447 0.268 0.327
N 0.561 0.199 0.257
N 0.129 0.544 0.374
N 0.670 0.500 0.114
N 0.762 0.796 0.008
N 0.328 0.920 0.320
O 0.468 0.780 0.867
O 0.050 0.495 0.832
O 0.688 0.422 0.995
O 0.166 0.555 0.503
O 0.600 0.591 0.513
O 0.999 0.179 0.715
O 0.792 0.525 0.650
O 0.755 0.911 0.595
O 0.337 0.878 0.692
O 0.824 0.872 0.891
O 0.198 0.872 0.925
O 0.324 0.525 0.758
O 0.425 0.833 0.389
O 0.061 0.420 0.347
O 0.687 0.336 0.541
O 0.214 0.499 0.997
O 0.527 0.576 0.173
O 0.001 0.177 0.053
O 0.793 0.507 0.182
O 0.769 0.861 0.131
O 0.355 0.914 0.178
O 0.831 0.032 0.391
O 0.206 0.016 0.389
O 0.157 0.656 0.281
Li has 2 to 5 O at 1.78–2.25 Å; N has 0 to 3 O at 1.23–1.27 Å; N–N contacts of 1.10 Å.
Such a cell may have separated into N₂ and a compound, so its energy needn't be one phase's.

The relaxation of LiNO2 on the coarser k-mesh, printed by the script:
step   energy/eV  volume/Å³  force/(eV/Å)  pressure/GPa  cycles
   1  -344.85709    578.623        0.3603         0.314       9
   2  -344.86014    567.126        0.3478         0.629      12
   3  -344.88182    569.241         0.101        -0.018      12
   4  -344.86287    572.698        0.2859        -0.511      12
   5  -344.88247    570.852        0.1644        -0.224      11
   6  -344.87814    569.884        0.2543        -0.171      11
   7  -344.88321    568.209        0.2176         0.012      11
   8  -344.88648     569.18        0.0966        -0.065      11
   9  -344.88599    570.612        0.0822        -0.174       9
  10  -344.88942    569.626        0.0733        -0.109       9
  11  -344.89067    569.832        0.0467        -0.127      10
  12  -344.89064    569.617        0.0416        -0.106      10
  13   -344.8918    569.379        0.0312        -0.112      10

VASP's OSZICAR for LiNO2, on the final 3×3×3 k-mesh:
       N       E                     dE             d eps       ncg     rms          rms(c)
DAV:   1    -0.344945973232E+03   -0.34495E+03   -0.66102E+00  5968   0.196E+01    0.406E+00
DAV:   2    -0.344883098617E+03    0.62875E-01   -0.47418E-01  7312   0.469E+00    0.215E+00
DAV:   3    -0.344890775044E+03   -0.76764E-02   -0.74842E-02  7456   0.114E+00    0.945E-01
DAV:   4    -0.344892625120E+03   -0.18501E-02   -0.17400E-02  7616   0.836E-01    0.234E-01
DAV:   5    -0.344891819265E+03    0.80586E-03   -0.31880E-03  7504   0.376E-01    0.733E-02
DAV:   6    -0.344891851631E+03   -0.32366E-04   -0.69951E-04  7728   0.110E-01    0.486E-02
DAV:   7    -0.344891849981E+03    0.16494E-05   -0.95293E-05  7064   0.643E-02
   1 F= -.34489185E+03 E0= -.34489185E+03  d E =-.128406E-36

Li2MgO2, as DFT relaxed it:
P-3m1; a 3.072, b 3.072, c 5.112, α 90.0, β 90.0, γ 120.0
Li 2d 0.667 0.333 0.369
Mg 1a 0.000 0.000 0.000
O 2d 0.333 0.667 0.234
Li has 4 O at 1.90–2.03 Å; Mg has 6 O at 2.14 Å.

The relaxation of Li2MgO2 on the coarser k-mesh, printed by the script:
step  energy/eV  volume/Å³  force/(eV/Å)  pressure/GPa  cycles
   1  -35.64103     42.183        0.1192        -1.215       8
   2  -35.64383     41.767        0.0056         0.028      10

VASP's OSZICAR for Li2MgO2, on the final 9×9×5 k-mesh:
       N       E                     dE             d eps       ncg     rms          rms(c)
DAV:   1    -0.356576647935E+02   -0.35658E+02   -0.95603E-01  3568   0.672E+00    0.119E+00
DAV:   2    -0.356480868385E+02    0.95780E-02   -0.28742E-02  4912   0.106E+00    0.686E-01
DAV:   3    -0.356448720868E+02    0.32148E-02   -0.48170E-03  4208   0.368E-01    0.299E-01
DAV:   4    -0.356440582919E+02    0.81379E-03   -0.73386E-04  4480   0.205E-01    0.786E-02
DAV:   5    -0.356438781010E+02    0.18019E-03   -0.14895E-04  3872   0.759E-02    0.879E-03
DAV:   6    -0.356438893724E+02   -0.11271E-04   -0.13935E-05  5376   0.227E-02    0.505E-03
DAV:   7    -0.356438930974E+02   -0.37250E-05   -0.27081E-07  2416   0.501E-03    0.237E-03
DAV:   8    -0.356438939156E+02   -0.81822E-06   -0.19252E-07  2336   0.258E-03
   1 F= -.35643894E+02 E0= -.35643894E+02  d E =-.124099E-11

MgN2O6, as DFT relaxed it:
Pa-3; a 7.490, b 7.490, c 7.490, α 90.0, β 90.0, γ 90.0
Mg 4b 0.500 0.500 0.500
N 8c 0.678 0.178 0.322
O 24d 0.561 0.204 0.821
Mg has 6 O at 2.08 Å; N has 3 O at 1.25 Å.

The relaxation of MgN2O6 on the coarser k-mesh, printed by the script:
step   energy/eV  volume/Å³  force/(eV/Å)  pressure/GPa  cycles
   1  -262.01956    431.191        0.1475        -0.738       7
   2  -262.05869    422.625        0.1397        -0.014       9
   3  -262.06782    420.257        0.0064        -0.281       9

VASP's OSZICAR for MgN2O6, on the final 3×3×3 k-mesh:
       N       E                     dE             d eps       ncg     rms          rms(c)
DAV:   1    -0.262104564949E+03   -0.26210E+03   -0.45380E+00  1400   0.205E+01    0.205E+00
DAV:   2    -0.262067547884E+03    0.37017E-01   -0.36510E-01  1688   0.417E+00    0.890E-01
DAV:   3    -0.262069425575E+03   -0.18777E-02   -0.44656E-02  1752   0.883E-01    0.451E-01
DAV:   4    -0.262069567456E+03   -0.14188E-03   -0.82719E-03  1864   0.639E-01    0.200E-01
DAV:   5    -0.262068708659E+03    0.85880E-03   -0.18212E-03  1728   0.313E-01    0.245E-02
DAV:   6    -0.262068761735E+03   -0.53076E-04   -0.37412E-04  1608   0.750E-02    0.196E-02
DAV:   7    -0.262068765100E+03   -0.33651E-05   -0.11518E-05   968   0.298E-02
   1 F= -.26206877E+03 E0= -.26206877E+03  d E =-.127249E-11

N, as DFT relaxed it:
P42/mnm; a 3.963, b 3.963, c 5.140, α 90.0, β 90.0, γ 90.0
N 4f 0.902 0.902 0.000
N has 1 neighbours at 1.10 Å.

The relaxation of N on the coarser k-mesh, printed by the script:
step  energy/eV  volume/Å³  force/(eV/Å)  pressure/GPa  cycles
   1  -36.09055     89.163        0.7985          0.74       8
   2   -36.0929     87.388        0.8177         0.817       9
   3  -36.09998     82.655        0.3877         0.419       8
   4  -36.10111     82.069        0.0048        -0.115       8
   5  -36.10132     81.142        0.0217        -0.126       8
   6  -36.10168     80.093        0.0029        -0.033       7
   7  -36.10164     80.718        0.0047        -0.097       9

VASP's OSZICAR for N, on the final 8×8×7 k-mesh:
       N       E                     dE             d eps       ncg     rms          rms(c)
DAV:   1    -0.361053631932E+02   -0.36105E+02   -0.62533E-01  2880   0.129E+01    0.654E-01
DAV:   2    -0.361016075842E+02    0.37556E-02   -0.13183E-02  3856   0.107E+00    0.344E-01
DAV:   3    -0.361016013584E+02    0.62258E-05   -0.34395E-03  4232   0.624E-01    0.723E-02
DAV:   4    -0.361016443122E+02   -0.42954E-04   -0.12937E-04  4576   0.113E-01    0.242E-02
DAV:   5    -0.361016557763E+02   -0.11464E-04   -0.96922E-06  3792   0.270E-02    0.373E-03
DAV:   6    -0.361016569984E+02   -0.12221E-05   -0.75123E-07  3240   0.107E-02    0.120E-03
DAV:   7    -0.361016577201E+02   -0.72174E-06   -0.36363E-07  3216   0.700E-03
   1 F= -.36101658E+02 E0= -.36101658E+02  d E =-.258984E-11

The lowest states of the two searches for Li3NO4, in the potential:
group  atoms  Å³/atom  meV/atom
Pmn21     16     8.53       0.0
Pmn21     16     8.53       0.0
Pm        32     8.61       6.5
Pm        32     8.61       7.2
Cmcm      16     8.74      12.2
Cmcm      16     8.75      12.2
P21/m     16     8.68      13.3
P21/m     16     8.68      13.3
P-1       16    11.21      16.7
Pm        16     9.31      17.1
P-1       32     8.77      18.4
P21       32     8.44      23.5

The lowest of them:
Pmn21; a 5.935, b 4.970, c 4.626, α 90.0, β 90.0, γ 90.0
Li 2a 0.000 0.856 0.003
Li 4b 0.755 0.684 0.500
N 2a 0.500 0.815 0.990
O 2a 0.000 0.196 0.196
O 4b 0.810 0.312 0.592
O 2a 0.500 0.078 0.081
Li has 4 O at 1.86–2.06 Å; N has 4 O at 1.36–1.37 Å.

The lowest states of the two searches for LiMgNO4, in the potential:
group  atoms  Å³/atom  meV/atom
P21/m     14     9.51       0.0
P21       14     9.59      18.4
P21       14    10.71      20.9
P1        42    10.59      27.5
P1        28    10.52      28.8
P1        28    10.55      29.6
P1        56    10.27      41.3
P1        28    10.15      41.3
P1        28    10.24      41.5
P1        28    10.20      41.6
P1        56    10.32      41.7
P1        28    10.00      41.8

The lowest of them:
P21/m; a 2.911, b 5.507, c 8.332, α 90.0, β 94.8, γ 90.0
Li 2e 0.449 0.250 0.226
Mg 2c 0.000 0.000 0.500
N 2e 0.163 0.250 0.842
O 4f 0.082 0.447 0.767
O 2e 0.321 0.250 0.982
O 2e 0.513 0.750 0.545
Li has 6 O at 1.90–2.28 Å; Mg has 6 O at 2.03–2.24 Å; N has 3 O at 1.22–1.26 Å.

The lowest states of the two searches for Li2MgN2O7, in the potential:
group  atoms  Å³/atom  meV/atom
P1        48    11.44       0.0
P1        48    11.20       0.0
P1        48    11.06       3.0
P1        48    11.51       3.4
P1        48    11.53       4.3
P1        48    11.03       5.7
P21       24    10.87      25.7
P1        24    10.79      26.2
P1        24    11.11      32.6
P1        24    11.16      34.8
P1        24    11.02      37.4
P-1       24    11.13      38.2

The lowest of them:
P1; a 5.603, b 5.604, c 17.756, α 98.6, β 94.9, γ 90.4
Li 0.023 0.068 0.778
Li 0.476 0.782 0.422
Li 0.765 0.740 0.599
Li 0.143 0.696 0.032
Li 0.339 0.404 0.179
Li 0.137 0.269 0.379
Li 0.128 0.246 0.622
Li 0.844 0.065 0.205
Mg 0.370 0.378 0.906
Mg 0.367 0.871 0.894
Mg 0.859 0.380 0.902
Mg 0.860 0.881 0.908
N 0.968 0.201 0.068
N 0.402 0.938 0.702
N 0.246 0.878 0.275
N 0.359 0.514 0.529
N 0.526 0.748 0.111
N 0.886 0.545 0.735
N 0.615 0.380 0.318
N 0.984 0.969 0.480
O 0.109 0.119 0.882
O 0.401 0.783 0.744
O 0.208 0.713 0.221
O 0.170 0.492 0.485
O 0.536 0.628 0.512
O 0.611 0.127 0.900
O 0.700 0.758 0.159
O 0.431 0.441 0.351
O 0.242 0.100 0.707
O 0.551 0.947 0.655
O 0.930 0.992 0.034
O 0.377 0.429 0.589
O 0.945 0.377 0.034
O 0.431 0.893 0.319
O 0.612 0.628 0.904
O 0.857 0.367 0.767
O 0.593 0.284 0.249
O 0.798 0.950 0.437
O 0.180 0.003 0.455
O 0.125 0.639 0.924
O 0.031 0.232 0.139
O 0.090 0.040 0.286
O 0.883 0.751 0.771
O 0.920 0.515 0.664
O 0.421 0.545 0.088
O 0.979 0.962 0.551
O 0.446 0.929 0.086
O 0.814 0.417 0.353
Li has 4 or 5 O at 1.85–2.20 Å; Mg has 4 or 5 O at 1.95–2.35 Å; N has 3 O at 1.23–1.28 Å.

The lowest states of the two searches for Li3MgNO5, in the potential:
group  atoms  Å³/atom  meV/atom
P21       60     9.74       0.0
P21       20     9.74       0.3
P-1       20     9.83       1.6
P21       20     9.76       6.0
P1        20     9.95       8.0
P21       20    10.02      11.5
P1        60     9.66      18.1
P1        30     9.65      18.1
P1        10     9.60      18.6
Cc        20    10.34      20.7
P1        20     9.64      21.5
P1        20     9.98      23.6

The lowest of them:
P21; a 13.905, b 2.983, c 14.344, α 90.0, β 100.8, γ 90.0
Li 2a 0.292 0.469 0.610
Li 2a 0.344 0.973 0.452
Li 2a 0.375 0.442 0.296
Li 2a 0.959 0.976 0.371
Li 2a 0.990 0.488 0.214
Li 2a 0.041 0.975 0.056
Li 2a 0.626 0.474 0.277
Li 2a 0.677 0.971 0.119
Li 2a 0.708 0.507 0.963
Mg 2a 0.798 0.477 0.237
Mg 2a 0.536 0.965 0.430
Mg 2a 0.131 0.479 0.903
N 2a 0.202 0.901 0.204
N 2a 0.131 0.414 0.462
N 2a 0.535 0.053 0.871
O 2a 0.288 0.938 0.252
O 2a 0.428 0.465 0.423
O 2a 0.197 0.273 0.425
O 2a 0.905 0.980 0.244
O 2a 0.187 0.009 0.118
O 2a 0.961 0.476 0.078
O 2a 0.136 0.764 0.242
O 2a 0.372 0.966 0.589
O 2a 0.046 0.470 0.414
O 2a 0.146 0.508 0.549
O 2a 0.621 0.012 0.918
O 2a 0.762 0.479 0.089
O 2a 0.530 0.695 0.091
O 2a 0.520 0.945 0.785
O 2a 0.294 0.477 0.744
Li has 4 O at 1.83–2.19 Å; Mg has 5 O at 2.01–2.10 Å; N has 3 O at 1.22–1.26 Å.

The lowest states of the two searches for Li4N2O7, in the potential:
group  atoms  Å³/atom  meV/atom
P-1       26     9.80       0.0
P-1       26     9.80       0.0
P1        26     9.82       4.6
P1        26     9.82       4.6
P-1       26     9.79       8.6
P2/c      26     9.82       8.7
P1        26    10.17      12.2
P1        26    10.21      13.1
P1        26    10.06      13.5
P1        26    10.07      15.0
P21       26    10.23      17.9
P-1       26     9.86      18.0

The lowest of them:
P-1; a 4.824, b 7.168, c 7.756, α 86.8, β 85.2, γ 72.5
Li 2i 0.838 0.854 0.097
Li 2i 0.988 0.378 0.277
Li 2i 0.345 0.565 0.367
Li 2i 0.289 0.923 0.477
N 2i 0.808 0.753 0.398
N 2i 0.555 0.269 0.094
O 2i 0.298 0.267 0.094
O 2i 0.615 0.395 0.175
O 2i 0.751 0.146 0.011
O 2i 0.381 0.339 0.523
O 2i 0.017 0.213 0.482
O 2i 0.020 0.356 0.732
O 2i 0.650 0.930 0.328
Li has 4 or 5 O at 1.89–2.27 Å; N has 3 or 4 O at 1.24–1.38 Å.

The lowest states of the two searches for Li2MgO2, in the potential:
group  atoms  Å³/atom  meV/atom
P3m1      20     8.33       0.0
P-3m1      5     8.34       0.7
P-3m1      5     8.33       0.7
R3m       20     8.38      31.1
P3m1      20     8.36      34.1
R-3m      20     8.30      37.2
Pnma      20     9.79      41.3
R-3m      15     8.37      42.5
R3m       20     8.36      44.4
Cm        20     8.60      48.1
Pm        20     8.62      51.2
Cm        20     8.58      51.4

The lowest of them:
P3m1; a 3.070, b 3.070, c 20.411, α 90.0, β 90.0, γ 120.0
Li 1c 0.667 0.333 0.774
Li 1a 0.000 0.000 0.959
Li 1c 0.667 0.333 0.576
Li 1a 0.000 0.000 0.709
Li 1b 0.333 0.667 0.642
Li 1c 0.667 0.333 0.275
Li 1c 0.667 0.333 0.024
Li 1a 0.000 0.000 0.209
Mg 1b 0.333 0.667 0.867
Mg 1a 0.000 0.000 0.484
Mg 1b 0.333 0.667 0.367
Mg 1b 0.333 0.667 0.117
O 1c 0.667 0.333 0.925
O 1a 0.000 0.000 0.808
O 1c 0.667 0.333 0.675
O 1b 0.333 0.667 0.543
O 1c 0.667 0.333 0.425
O 1a 0.000 0.000 0.308
O 1c 0.667 0.333 0.175
O 1a 0.000 0.000 0.058
Li has 4 O at 1.90–2.03 Å; Mg has 6 O at 2.14 Å.

The lowest states of the two searches for LiNO2, in the potential:
group  atoms  Å³/atom  meV/atom
P1        48    12.05       0.0
P1        48    12.05       0.1
P1        48    12.17       3.2
P1        48    12.21       4.5
P1        48    12.61       5.0
P1        48    12.31       5.2
Cc         8    13.43      38.3
P1        16    13.52      38.6
P21       16    12.30      39.1
P1        32    13.60      39.6
Pnma      16    11.75      40.0
C2         8    13.59      41.2

The lowest of them:
P1; a 7.991, b 8.207, c 9.048, α 89.1, β 78.7, γ 84.0
Li 0.995 0.039 0.884
Li 0.718 0.753 0.742
Li 0.173 0.050 0.609
Li 0.030 0.386 0.638
Li 0.353 0.657 0.561
Li 0.839 0.076 0.177
Li 0.830 0.145 0.617
Li 0.664 0.723 0.306
Li 0.189 0.060 0.084
Li 0.018 0.373 0.138
Li 0.345 0.670 0.081
Li 0.926 0.299 0.900
N 0.540 0.180 0.840
N 0.432 0.158 0.930
N 0.195 0.508 0.863
N 0.694 0.486 0.569
N 0.774 0.911 0.452
N 0.336 0.845 0.825
N 0.445 0.267 0.328
N 0.559 0.201 0.258
N 0.134 0.536 0.374
N 0.675 0.500 0.112
N 0.758 0.798 0.008
N 0.324 0.917 0.321
O 0.467 0.783 0.866
O 0.052 0.495 0.832
O 0.693 0.424 0.993
O 0.170 0.545 0.504
O 0.599 0.595 0.517
O 0.000 0.179 0.715
O 0.796 0.530 0.648
O 0.754 0.917 0.594
O 0.337 0.878 0.689
O 0.821 0.872 0.891
O 0.201 0.874 0.921
O 0.320 0.529 0.762
O 0.422 0.829 0.388
O 0.064 0.415 0.345
O 0.689 0.340 0.542
O 0.211 0.501 0.998
O 0.533 0.575 0.170
O 0.000 0.175 0.053
O 0.795 0.508 0.181
O 0.765 0.864 0.130
O 0.346 0.911 0.180
O 0.831 0.035 0.389
O 0.206 0.011 0.393
O 0.168 0.646 0.282
Li has 2 to 5 O at 1.77–2.23 Å; N has 0 to 3 O at 1.23–1.27 Å; N–N contacts of 1.10 Å.
Such a cell may have separated into N₂ and a compound, so its energy needn't be one phase's.

The lowest states of the two searches for Li4MgN2O6, in the potential:
group  atoms  Å³/atom  meV/atom
Cc        26     9.82       0.0
Cc        26     9.82       0.0
Pc        26     9.81       0.7
Pc        26     9.81       0.7
P1        39     9.91       5.6
P1        39     9.88       5.9
P1        39     9.88       5.9
P1        39    10.01       6.1
P1        52     9.90       7.6
P-1       26     9.84       8.0
P1        52    10.04      12.4
P1        26    10.07      13.0

The lowest of them:
P1; a 3.108, b 7.656, c 10.913, α 96.4, β 98.1, γ 90.0
Li 0.372 0.673 0.075
Li 0.523 0.577 0.768
Li 0.398 0.040 0.534
Li 0.810 0.266 0.380
Li 0.965 0.173 0.074
Li 0.510 0.077 0.768
Li 0.403 0.540 0.534
Li 0.837 0.765 0.380
Mg 0.936 0.303 0.614
Mg 0.944 0.803 0.613
N 0.398 0.873 0.939
N 0.531 0.470 0.205
N 0.806 0.373 0.939
N 0.937 0.970 0.205
O 0.839 0.013 0.310
O 0.379 0.285 0.499
O 0.864 0.536 0.966
O 0.501 0.830 0.834
O 0.473 0.305 0.178
O 0.966 0.560 0.661
O 0.737 0.512 0.310
O 0.386 0.784 0.499
O 0.366 0.036 0.966
O 0.597 0.330 0.834
O 0.967 0.805 0.178
O 0.961 0.060 0.661
Li has 4 or 5 O at 1.92–2.35 Å; Mg has 4 O at 1.98 Å; N has 2 O at 1.24–1.27 Å.

The lowest states of the two searches for LiMgN3O9, in the potential:
group  atoms  Å³/atom  meV/atom
P1        28    10.26       0.0
P1        28    10.33       0.2
Cc        28    10.26       0.8
P63       28    10.44       0.8
Cc        28    10.26       0.8
P63       28    10.45       0.8
P1        28    10.24       1.0
P1        28    10.24       1.0
P-1       28    10.29       1.2
P1        28    10.29       1.2
P1        14    11.41       6.0
P1        14    11.59       8.2

The lowest of them:
P1; a 5.766, b 7.434, c 8.047, α 111.2, β 103.5, γ 105.9
Li 0.348 0.026 0.835
Li 0.678 0.355 0.503
Mg 0.012 0.190 0.166
Mg 0.677 0.855 0.499
N 0.854 0.273 0.834
N 0.511 0.443 0.166
N 0.178 0.106 0.501
N 0.839 0.775 0.830
N 0.179 0.604 0.500
N 0.513 0.946 0.168
O 0.263 0.198 0.408
O 0.930 0.872 0.740
O 0.366 0.785 0.589
O 0.702 0.128 0.259
O 0.073 0.533 0.590
O 0.446 0.853 0.260
O 0.980 0.939 0.410
O 0.688 0.592 0.742
O 0.022 0.446 0.919
O 0.909 0.874 0.007
O 0.599 0.521 0.076
O 0.401 0.870 0.995
O 0.759 0.175 0.651
O 0.761 0.176 0.922
O 0.599 0.536 0.350
O 0.328 0.259 0.083
O 0.293 0.183 0.674
O 0.112 0.507 0.322
Li has 6 O at 2.05–2.19 Å; Mg has 6 O at 2.05–2.11 Å; N has 3 O at 1.20–1.29 Å.
